# Thermal expansion and heat capacity: LiAgH2O2, polymorph S33

The nominal charges in LiAgH2O2 are Li +1, Ag +1, H +1 and O -2.

Thermal expansion and heat capacity of polymorph S33, from harmonic phonons in the learned potential
| At 300 K | Value | Error bar | The bar covers |
| --- | --- | --- | --- |
| Volume expansion, first order (10⁻⁶/K) | 120.1 | ±14.1 | supercell, mesh and strain; the two theories |
| Grüneisen parameter, αBV/Cv | 1.35 | ±0.17 | supercell, mesh and strain; the two theories |
| Cp (J/(K mol of atoms)) | 16.17 | ±0.18 | supercell, mesh and strain; the expansion's bar |
| Vibrational entropy (J/(K mol of atoms)) | 17.73 | ±0.02 | supercell, mesh and strain |
| Static bulk modulus (GPa) | 30.2 | ±0.5 | supercell, mesh and strain |
| Cp (J/(g K)) | 0.652 | ±0.007 | supercell, mesh and strain; the expansion's bar |
| Debye temperature of the hot limit, from the mean square frequency (K) | 2440 | not calculated | nothing |

Linear expansion of S33 at 300 K, to first order (10⁻⁶/K)
| Run | Along a | Along b | Along c | Least principal value | Middle | Greatest |
| --- | --- | --- | --- | --- | --- | --- |
| Main | 56.9 | −1.7 | 54.3 | −2.9 | 51.3 | 71.7 |
| Repeated with other settings | 56.9 | −1.4 | 49.3 | −2.7 | 47.4 | 71.0 |

Against temperature
| T (K) | Volume expansion, first order (10⁻⁶/K) | Volume expansion, quasi-harmonic over volume (10⁻⁶/K) | Cp, first order (J/(g K)) | Bulk modulus, quasi-harmonic over volume (GPa) |
| --- | --- | --- | --- | --- |
| 100 | 72.1 | 77.9 | 0.282 | 21.7 |
| 200 | 102.1 | none | 0.501 | none |
| 300 | 120.1 | none | 0.652 | none |
| 400 | 131.2 | none | 0.754 | none |

Sources of the error bar on the first-order volume expansion of S33, added in quadrature
| Source | Arithmetic | Change (10⁻⁶/K) |
| --- | --- | --- |
| supercell, mesh and strain | 115.75 − 120.06 | −4.31 |
| the two theories | (95.88 − 89.17) × 300/150 | 13.42 |

Limits and warnings
No bar covers anharmonicity beyond the quasi-harmonic level or the functional's error.
In S33 48% of the rms force at 100 K isn't harmonic, so its values at that temperature and above are rough.
No separate long-range electric term is added to the phonons, so the splitting of longitudinal from transverse optical modes is missing at Γ and rough near it.
Values above room temperature assume that the phase survives.

Wall time and hardware
The relaxation and the phonons at rest, under strain and at each volume, with their tests, in the learned potential, for S33 (48 atoms in the cell): 61 s on one H100 and 20 CPU cores, both shared with up to five other calculations.
